# Carrier masses: K2Rb2AgHgAs6S18, polymorph S37

The nominal charges in K2Rb2AgHgAs6S18 are K +1, Rb +1, Ag +1, Hg +1, As +5 and S -2.

Band edges (VASP, r²SCAN without spin–orbit coupling; interpolated by BoltzTraP2)
| State | Share that it stands for at 300 K | k-points | Valence top (eV) | Conduction bottom (eV) | Gap (eV) | Fit's miss at held-out points (meV) |
| --- | --- | --- | --- | --- | --- | --- |
| S37 | 1.00 | 52 | 2.231 | 3.927 | 1.696 | 1.8 |

Effective masses at 300 K and a net doping of 10¹⁷ per cm³, in mₑ (BoltzTraP2; the conductivity mass is the harmonic mean of three perpendicular axes; k and [u v w], a lattice direction within 8°, refer to the cell that was run, which may be oblique and unlike the conventional one, and directions in round brackets are Cartesian in its frame; ± is the largest change with a tenth of the k-points left out)
| State | Carriers | Edge's character in the run that relaxed the cell | Edge at k | Valleys there, with spin | Band's width (eV) | Conductivity mass | Lightest | Heaviest | Density-of-states mass |
| --- | --- | --- | --- | --- | --- | --- | --- | --- | --- |
| S37 | holes | S p 58%, Ag d 19%, As p 13% | (0, 0, 0.5) | 2 | 0.09 | 6.99 ± 0.19 | 2.6 along [−1 0 1] | over 30 along [1 2 0] | 6.0 |
| S37 | electrons | S p 27%, Hg s 26%, As p 23% | (0, 0, 0) | 2 | 0.22 | 2.42 ± 0.01 | 0.82 along [1 0 0] | over 30 along (0.00, 0.07, 1.00) | 2.9 |

The undoped crystal, with the gap for atoms at rest widened by 1.17 eV, as the dielectric-dependent hybrid of r²SCAN widens it
| State | T (K) | Gap (eV) | N_c (per cm³) | N_v (per cm³) | Carriers of each kind (per cm³) |
| --- | --- | --- | --- | --- | --- |
| S37 | 300 | 2.87 | 1.3×10²⁰ | 3.7×10²⁰ | 1.7×10⁻⁴ |
| S37 | 600 | 2.87 | 2.4×10²⁰ | 7.4×10²⁰ | 3.7×10⁸ |
| S37 | 900 | 2.87 | 3.5×10²⁰ | 1.1×10²¹ | 5.8×10¹² |

No mobility from the Boltzmann equation
For holes: The holes' conductivity mass is over 3 electron masses, so they would go only about an atomic spacing between collisions, and band transport doesn't describe them.
For electrons: It would need the static permittivity and the elastic constants of this cell from DFT.

Wall time and hardware
VASP, r²SCAN, the density and the bands at 52 k-points, with their fit; 60 atoms; 6950 s on 60 CPUs (AMD EPYC)
BoltzTraP2, four fits of the bands with their transport sums; 60 atoms; 14 s on 4 CPUs (AMD EPYC)
BoltzTraP2, one fit with the sums for the Hall factor; 60 atoms; 9 s on 16 CPUs (AMD EPYC)
